# The study of a defect in HSE06 for F1-1: MgHg2B12O21

Its self-consistent runs, the preliminary ones and those for corrections included. Energies and band edges depend on the cutoff and k-points, and different programs and functionals share no zero. A gap that is reported also takes in k-points off these meshes
| Program | Functional | Cutoff (eV) | Cell | Å³/atom | k-points | Energy (eV) | Band edges on its mesh (eV) | Pressure (GPa) | Largest force (eV/Å) |
| --- | --- | --- | --- | --- | --- | --- | --- | --- | --- |
| Our DFT code | r2scan+rvv10 | 500 | Mg1Hg2B12O21 | 10.569 | 19 | −43415.84997 | 4.0989 6.8526 | 0.227 | 0.0882 |
| Our DFT code | r2scan+rvv10 | 500 | Mg1Hg2B12O21 | 10.572 | 19 | −43415.85141 | 4.0962 6.8388 | −0.004 | 0.0048 |
| Our DFT code | r2scan+rvv10 | 500 | Mg1Hg2B12O21 | 10.572 | 58 | −43415.85138 | 4.0962 6.8389 | −0.003 | 0.0045 |
| Our DFT code | r2scan (the frozen core as stored) | 500 | Mg1Hg2B12O21 | 10.572 | 19 | −43430.28959 | 4.1043 6.8756 | 0.762 | 0.0757 |
| Our DFT code | r2scan (the frozen core as stored) | 500 | Mg1Hg2B12O21 | 10.572 | 58 | −43430.28957 | 4.1043 6.8756 | 0.762 | 0.0757 |
| Our DFT code | r2scan (the frozen core as stored) | 500 | Mg1Hg2B12O21 | 10.572 | 58 | −43430.28957 | 4.1043 6.8756 |  |  |
| Our DFT code | hse06 (the frozen core as stored) | 500 | Mg1Hg2B12O21 | 10.572 | 14 | −43369.51358 | 3.3471 7.3102 |  |  |
| Our DFT code | r2scan (the frozen core as stored) | 500 | Mg1Hg2B12O21 | 10.572 | 26 | −43430.28959 | 4.1043 6.8756 | 0.762 | 0.0758 |
| VASP | r2scan | 420 | Mg1Hg2B12O21 | 10.572 | 26 | −400.66178 |  | −1.124 | 0.1264 |
| VASP | r2scan+rvv10 | 420 | Mg1Hg2B12O21 | 10.572 | 26 | −395.34163 |  | −1.949 | 0.1361 |
| Our DFT code | r2scan | 500 | Mg1Hg2B12O21 | 10.572 | 19 | −43430.24607 | 4.1072 6.8795 | 0.865 | 0.0595 |
| Our DFT code | r2scan | 500 | Mg1Hg2B12O21 | 10.572 | 58 | −43430.24604 | 4.1072 6.8795 | 0.865 | 0.0595 |
| Our DFT code | r2scan | 500 | Mg1Hg2B12O21 | 10.572 | 19 | −43430.24607 | 4.1072 6.8795 |  |  |
| Our DFT code | r2scan | 500 | Mg1Hg2B12O21 | 10.572 | 23 | −43430.24599 | 4.1072 6.8795 |  |  |

Its other runs
| Program | Run | Functional | Cutoff or basis | Atoms | k-mesh | Charge | Energy (eV) | Levels round the gap (eV) |
| --- | --- | --- | --- | --- | --- | --- | --- | --- |
| VASP | supercell | pbesol | 420 eV | 108 | one point |  | −829.11623 | 0.592 0.674 3.205 3.560 |
| VASP | supercell | pbesol | 420 eV | 107 | one point | +2 | −824.14867 | 0.515 0.599 2.257 3.178 |
| VASP | supercell | pbesol | 420 eV | 107 | one point | +2 | −823.47554 | 0.580 0.700 3.120 3.509 |
| VASP | supercell | pbesol | 420 eV | 107 | one point | +2 | −824.99959 | 0.663 0.769 3.129 3.501 |
| VASP | supercell | pbesol | 420 eV | 107 | one point |  | −818.21649 | 0.649 1.407 3.129 3.516 |
| VASP | supercell | pbesol | 420 eV | 107 | one point |  | −818.22048 | 0.651 1.423 3.128 3.516 |
| VASP | supercell | pbesol | 420 eV | 107 | one point |  | −818.22149 | 0.652 1.421 3.128 3.515 |
| VASP | supercell | pbesol | 420 eV | 107 | one point |  | −818.94988 | 1.003 2.937 3.142 3.497 |
| VASP | supercell | pbesol | 420 eV | 107 | one point | +1 | −822.03249 | 0.960 2.849 3.335 3.651; 0.670 1.037 3.163 3.445 |
| VASP | supercell | pbesol | 420 eV | 107 | one point | +1 | −820.24612 | 0.647 2.010 3.166 3.538; 0.556 0.650 3.044 3.382 |
| VASP | supercell | pbesol | 420 eV | 107 | one point | +1 | −822.03332 | 0.952 2.845 3.329 3.648; 0.671 1.029 3.159 3.440 |
| VASP | supercell | r2scan+rvv10 | 420 eV | 108 | one point |  | −1186.09239 | 0.313 0.403 3.307 3.673 |
| VASP | supercell | r2scan+rvv10 | 420 eV | 107 | one point | +2 | −1181.06193 | 0.388 0.487 3.209 3.589 |
| VASP | supercell | r2scan+rvv10 | 420 eV | 107 | one point |  | −1174.29853 | 0.360 1.168 3.186 3.583 |
| VASP | supercell | r2scan+rvv10 | 420 eV | 107 | one point | +1 | −1178.14394 | 0.714 2.664 3.396 3.739; 0.386 0.837 3.288 3.601 |
| VASP | supercell distorted for a carrier | pbesol | 420 eV | 107 | one point | +2 | −824.37226 | 0.634 0.782 1.846 3.457 |
| VASP | supercell distorted for a carrier | pbesol | 420 eV | 107 | one point | +2 | −824.37171 | 0.625 0.782 1.843 3.469 |
| VASP | supercell distorted for a carrier | pbesol | 420 eV | 107 | one point | +2 | −824.18052 | 0.624 0.763 1.999 3.239 |
| VASP | supercell distorted for a carrier | r2scan+rvv10 | 420 eV | 107 | one point | +2 | −1180.37712 | 0.364 0.531 1.802 3.586 |
| VASP | supercell | pbesol | 420 eV | 107 | one point | +2 | −825.00150 | 0.664 0.763 3.128 3.506 |
| VASP | supercell | pbesol | 420 eV | 108 | one point |  | −829.11320 | 0.596 0.679 3.206 3.559 |
| VASP | supercell | hse06 | 420 eV | 107 | one point | +2 | −955.79432 | −0.386 −0.274 3.677 4.073 |
| VASP | supercell | hse06 | 420 eV | 108 | one point |  | −961.84323 | −0.468 −0.367 3.775 4.154 |
| VASP | supercell | hse06 | 420 eV | 107 | one point | +1 | −952.80247 | −0.063 2.445 3.881 4.253; −0.405 0.095 3.791 4.138 |
